# Thermodynamic integration for F1-1: BaCaPb4Br2O5

Its self-consistent runs, the preliminary ones and those for corrections included. Energies and band edges depend on the cutoff and k-points, and different programs and functionals share no zero
| Program | Functional | Cutoff (eV) | Cell | Å³/atom | k-points | Energy (eV) | Pressure (GPa) | Largest force (eV/Å) |
| --- | --- | --- | --- | --- | --- | --- | --- | --- |
| VASP | r2scan+rvv10 | 600 | Ba4Ca4Pb16O20Br8 | 23.042 | 6 | −1360.87379 | −0.072 | 0.0363 |
| VASP | r2scan+rvv10 | 600 | Ba8Ca8Pb32O40Br16 | 24.859 | 4 | −2691.65761 | −0.124 | 3.4818 |
| VASP | r2scan+rvv10 | 600 | Ba8Ca8Pb32O40Br16 | 24.150 | 2 | −2705.49621 | −0.017 | 3.8800 |
| VASP | r2scan+rvv10 | 600 | Ba8Ca8Pb32O40Br16 | 25.807 | 2 | −2679.82792 | −0.405 | 4.3893 |
| VASP | r2scan+rvv10 | 600 | Ba8Ca8Pb32O40Br16 | 23.219 | 2 | −2718.27453 | 0.720 | 1.7356 |
| VASP | r2scan+rvv10 | 600 | Ba8Ca8Pb32O40Br16 | 28.330 | 4 | −2676.16377 | −1.144 | 4.4737 |
| VASP | r2scan+rvv10 | 600 | Ba8Ca8Pb32O40Br16 | 26.509 | 2 | −2680.87189 | −0.121 | 3.5076 |
| VASP | r2scan+rvv10 | 600 | Ba8Ca8Pb32O40Br16 | 24.529 | 2 | −2706.89616 | −1.253 | 4.2337 |
| VASP | r2scan+rvv10 | 600 | Ba8Ca8Pb32O40Br16 | 23.707 | 2 | −2711.81878 | −0.208 | 2.7187 |
| VASP | r2scan+rvv10 | 600 | Ba8Ca8Pb32O40Br16 | 26.310 | 4 | −2685.67356 | −0.396 | 3.7158 |
| VASP | r2scan+rvv10 | 600 | Ba8Ca8Pb32O40Br16 | 24.467 | 2 | −2712.56333 | −0.969 | 2.1599 |
| VASP | r2scan+rvv10 | 600 | Ba8Ca8Pb32O40Br16 | 23.750 | 2 | −2717.16168 | −0.052 | 1.7341 |
| VASP | r2scan+rvv10 | 600 | Ba8Ca8Pb32O40Br16 | 23.427 | 2 | −2714.90548 | −0.285 | 2.0432 |
| VASP | r2scan+rvv10 | 600 | Ba8Ca8Pb32O40Br16 | 26.875 | 4 | −2673.10292 | −0.113 | 5.4558 |
